# Phonons of SrSeO3 in DFT: Sr4Cu8Si5Se3O24

Calculated with VASP (r²SCAN+rVV10) and phonopy.

## The displacements

| Run | Atom | Displacement (Å) | Energy above the undisplaced cell (meV) | Restoring force over displacement (eV/Å²) | Electronic steps |
| --- | --- | --- | --- | --- | --- |
| 1 | O 1 | 0.0122 −0.0105 −0.0119 | 1.31 | 6.226 | 8 |
| 2 | O 1 | 0.0122 0.0105 −0.0119 | 3.95 | 17.000 | 8 |
| 3 | O 1 | 0.0129 0.0100 0.0115 | 1.40 | 6.010 | 8 |
| 4 | O 25 | 0.0122 −0.0105 −0.0119 | 2.03 | 10.314 | 8 |
| 5 | O 25 | 0.0129 0.0100 0.0115 | 3.24 | 18.121 | 8 |
| 6 | Se 37 | 0.0122 −0.0105 −0.0119 | 7.19 | 35.368 | 8 |
| 7 | Se 37 | 0.0129 0.0100 0.0115 | 6.84 | 38.784 | 8 |
| 8 | Sr 49 | 0.0122 −0.0105 −0.0119 | 1.47 | 5.517 | 8 |
| 9 | Sr 49 | 0.0129 0.0100 0.0115 | 1.72 | 6.040 | 8 |
| 10 | O 1 | −0.0122 0.0105 0.0119 | 1.86 | 6.327 | 8 |
| 11 | O 1 | −0.0122 −0.0105 0.0119 | 3.68 | 17.878 | 8 |
| 12 | O 1 | −0.0129 −0.0100 −0.0115 | 1.66 | 5.988 | 8 |
| 13 | O 25 | −0.0122 0.0105 0.0119 | 2.79 | 10.467 | 8 |
| 14 | O 25 | −0.0129 −0.0100 −0.0115 | 4.89 | 19.247 | 8 |
| 15 | Se 37 | −0.0122 0.0105 0.0119 | 7.92 | 36.926 | 8 |
| 16 | Se 37 | −0.0129 −0.0100 −0.0115 | 9.21 | 38.230 | 8 |
| 17 | Sr 49 | −0.0122 0.0105 0.0119 | 1.38 | 5.424 | 8 |
| 18 | Sr 49 | −0.0129 −0.0100 −0.0115 | 1.35 | 6.030 | 8 |

## The run that the report quotes

```
DAV:   2    -0.738598172556E+03    0.14837E-01   -0.57200E-01   768   0.241E+00    0.161E+01
DAV:   3    -0.738606848726E+03   -0.86762E-02   -0.20845E-01   752   0.122E+00    0.172E+00
DAV:   4    -0.738599400925E+03    0.74478E-02   -0.48870E-02   800   0.915E-01    0.139E+00
DAV:   5    -0.738600000816E+03   -0.59989E-03   -0.34897E-03   656   0.185E-01    0.191E-01
DAV:   6    -0.738600013563E+03   -0.12747E-04   -0.39399E-04   776   0.757E-02    0.155E-01
DAV:   7    -0.738600016383E+03   -0.28204E-05   -0.36891E-05   792   0.270E-02    0.146E-02
DAV:   8    -0.738600017392E+03   -0.10087E-05   -0.28640E-06   416   0.621E-03
   1 F= -.73860002E+03 E0= -.73860002E+03  d E =-.908566E-17
```

```
  FREE ENERGIE OF THE ION-ELECTRON SYSTEM (eV)
  ---------------------------------------------------
  free  energy   TOTEN  =      -738.60001739 eV

  energy  without entropy=     -738.60001739  energy(sigma->0) =     -738.60001739
 POSITION                                       TOTAL-FORCE (eV/Angst)
 -----------------------------------------------------------------------------------
      7.45075     -0.04716     -5.12395         0.016081     -0.021294      0.009036
     11.90291     -0.04716     -5.11455         0.013420     -0.022155      0.009310
     10.00710      5.39380      1.07833         0.017258     -0.028038      0.016735
      7.45075      5.39380     -5.12395         0.008997     -0.019412      0.010703
     11.90291      5.39380     -5.11455         0.014254     -0.021381      0.012114
     16.35507      5.39380     -5.10515         0.019170     -0.018979      0.017152
     14.14951      2.67332     -7.22420        -0.073514     -0.296395     -0.298015
     12.25370      8.11429     -1.03131        -0.011166     -0.020787     -0.010003
      9.69735      2.67332     -7.23360        -0.010912     -0.025264     -0.015175
      7.80154      2.67332     -1.04072        -0.017088     -0.019388     -0.013280
     12.25370      2.67332     -1.03131        -0.015365     -0.022823     -0.008626
      3.34938      2.67332     -1.05012        -0.014239     -0.019734     -0.012052
      7.80154      5.48813     -1.04072        -0.067550      0.001258     -0.071113
     12.25370      5.48813     -1.03131        -0.013120      0.019120     -0.009245
      9.69735      0.04716     -7.23360        -0.008749      0.024374     -0.015128
      7.80154      0.04716     -1.04072        -0.017030      0.034270     -0.017335
     12.25370      0.04716     -1.03131        -0.012681      0.024783     -0.008747
      3.34938      0.04716     -1.05012        -0.017303      0.022621     -0.012270
      7.45075     -2.67332     -5.12395         0.011131      0.012206      0.011643
      5.55494      2.76765      1.06893         0.015730      0.023047      0.010088
     10.00710      2.76765      1.07833         0.018023      0.019753      0.014261
      7.45075      2.76765     -5.12395         0.014794      0.027421      0.017566
     11.90291      2.76765     -5.11455         0.009401      0.023219      0.016847
     16.35507      2.76765     -5.10515         0.022241      0.029492      0.026194
      9.29978     -1.36024     -3.77527         0.040207      0.001680      0.007366
      7.40397      4.08073      2.41761         0.045899     -0.001530      0.015163
      4.84762     -1.36024     -3.78468         0.050489     -0.007338      0.016847
      9.29978      4.08073     -3.77527         0.037407     -0.001021      0.013907
     13.75194      4.08073     -3.76587         0.045117      0.000807      0.017617
      4.84762      4.08073     -3.78468         0.057729      0.007588      0.019601
     12.30047      1.36024     -8.57288        -0.411426     -0.033853     -0.072665
     10.40466      6.80121     -2.37999        -0.039445     -0.003975     -0.021841
     14.85682      6.80121     -2.37059        -0.032633      0.000071     -0.014000
      5.95251      1.36024     -2.38940        -0.048109      0.002863     -0.016136
     10.40466      1.36024     -2.37999        -0.044233      0.001612     -0.015285
     14.85682      1.36024     -2.37059        -0.042968      0.000120     -0.011662
     13.96825      1.35019     -8.30810         0.572090      0.356270      0.482685
     12.08538      6.80121     -2.10374         0.039245      0.000568      0.031522
      9.52903      1.36024     -8.30603         0.032082      0.000540      0.039305
      7.63322      1.36024     -2.11315         0.063557     -0.008537      0.045458
     12.08538      1.36024     -2.10374         0.059199     -0.001191      0.036340
      3.18106      1.36024     -2.12255         0.058133     -0.001316      0.037512
      7.61907     -1.36024     -4.05153        -0.048909      0.010124     -0.024258
      5.72326      4.08073      2.14136        -0.061128     -0.000790     -0.037548
     10.17542      4.08073      2.15076        -0.067377      0.004806     -0.042845
      7.61907      4.08073     -4.05153        -0.047410     -0.015376     -0.048109
     12.07123      4.08073     -4.04212        -0.058170     -0.001779     -0.041705
     16.52339      4.08073     -4.03272        -0.072532     -0.008255     -0.048545
      3.36873      1.36024      1.25206        -0.002270      0.001312     -0.002531
      7.82089      1.36024      1.26147        -0.011578     -0.002270     -0.008094
      5.26454     -4.08073     -4.94082        -0.026034      0.001173     -0.038122
      9.71670      1.36024     -4.93141        -0.007606     -0.001546     -0.000619
     14.16886      1.36024     -4.92201        -0.006497      0.013136     -0.042428
      5.26454      1.36024     -4.94082        -0.012099     -0.000550     -0.008861
     11.88355      4.08073     -7.41674         0.031896      0.005573      0.017117
     16.33571      4.08073     -7.40733        -0.017747     -0.025798      0.001887
     14.43990      9.52169     -1.21445         0.005762      0.000775      0.002212
      5.53558      4.08073     -1.23326         0.002752     -0.026402      0.021121
      9.98774      4.08073     -1.22385         0.008734      0.006976      0.005031
     14.43990      4.08073     -1.21445         0.006090     -0.000383      0.003903
 -----------------------------------------------------------------------------------
    total drift:                                0.000225     -0.000078     -0.000091
```

## Frequencies at the wave vectors that the supercell holds, in THz

(−0.333, 0.000, −0.333): 0.85 2.07 2.72 2.74 3.08 3.38 3.40 4.07 4.38 4.55 4.66 4.81 4.99 5.51 5.66 5.86 6.54 6.77 10.89 11.27 11.97 12.74 13.53 14.51 21.87 22.18 22.37 23.70 24.47 24.69

(−0.333, 0.500, 0.167): 1.52 1.52 2.76 2.76 3.24 3.24 4.07 4.07 4.41 4.41 4.78 4.78 5.54 5.54 6.01 6.01 7.01 7.01 11.48 11.48 12.09 12.09 13.53 13.53 22.40 22.40 23.34 23.34 24.34 24.34

(0.000, 0.500, 0.500): 2.36 2.36 2.68 2.68 3.03 3.03 3.39 3.39 4.26 4.26 4.55 4.55 6.00 6.00 6.83 6.83 7.41 7.41 11.03 11.03 11.63 11.63 13.63 13.63 21.82 21.82 23.43 23.43 24.39 24.39

Further known sources of error: the phonons' missing dipole–dipole term.
